# Molecular dynamics: survival, melting and thermal motion: Fe3Si4Se12F, polymorph S4

The nominal charges in Fe3Si4Se12F are Fe +3, Si +4, Se -2 and F -1.

Heating polymorph S4 at 20 K/ps and zero pressure in the learned potential (240 atoms, classical nuclei, and no surface, so a crystal superheats); ± is the standard error over runs, or half the step between readings if larger
run   mean order stays under 0.25 (K)  all atoms flow (K)  run ended (K)
1     1560                             1640                1880, flowing
2     1440                             1520                1720, flowing
3     1560                             1720                1920, flowing
mean  1520 ± 40                        1627 ± 58

The melt less the crystal, both at 1200 K; ± is from five blocks of 8 ps in all, doubled for their correlation, and leaves out slower swings of the melt, which may not have settled in so short a run
enthalpy, the heat of melting (meV/atom)  81 ± 10
change of volume (Å³/atom)                5.37 ± 0.41

A slab of the crystal beside its melt, which began as a third of the box, 40 ps at each temperature after 4 ps of settling; the rise is between the run's first and last 6 ps, so it misses what melted sooner and can be small where the slab has gone; ± is from the enthalpy's scatter, allowing for its correlation; only growth shows that a run is below the melting point, since a slab can stand this long above it
T (K)  enthalpy's rise (% of the heat of melting)  slab's atoms still in place, steadiest element (%)  melt on the lattice (%)
960    -20 ± 6                                     71                                                  3 to 2
1080   -14 ± 8                                     75                                                  2 to 5
1200   5 ± 6                                       34                                                  2 to 2
1320   14 ± 6                                      5                                                   2 to 3
1440   21 ± 9                                      8                                                   2 to 3
1570   19 ± 7                                      2                                                   2 to 4

Fixed temperatures, 50 ps each; ± is from five blocks; the enthalpy is from the crystal at rest; order is 1 at rest, and falls to 0 in a liquid but also where whole layers slide or groups turn; moves are over the last 40 ps, after settling; relaxed is the last frame at 0 K against the start
T set (K)  found (K)  enthalpy (meV/atom)  V (Å³/atom)     mean order  elements' order  atoms beyond 2 Å, 6 Å (%)  relaxed (meV/atom)
300        307        80.1 ± 1.0           23.926 ± 0.008  0.92        0.89 to 0.97     0, 0                       0.0
525        526        139.4 ± 2.3          24.371 ± 0.062  0.86        0.81 to 0.94     0, 0                       0.0
750        758        202.3 ± 2.3          24.553 ± 0.047  0.82        0.76 to 0.92     0, 0                       0.0
1000       1012       276.3 ± 3.7          25.137 ± 0.142  0.72        0.63 to 0.87     0, 0                       0.0
1225       1195       343.0 ± 3.0          25.690 ± 0.063  0.42        0.33 to 0.59     38, 1                      33.0

Straight lines through the runs set at 300, 525, 750 and 1000 K, against the temperatures found
volume expansion (10⁻⁶/K)  66 ± 8
heat capacity (k/atom)     3.22 ± 0.06

In polymorph S4 the volume had not settled at fixed temperature: over the 20 ps in which it was averaged, it drifted by +3.3% at 1000 K. So that run's volume and enthalpy aren't equilibrium values, which the ± doesn't cover. The expansion and heat capacity partly measure that drift. The steady runs alone, from 300 to 750 K, give (57 ± 15) × 10⁻⁶/K and 3.14 ± 0.06 k per atom. The crystal's shorter run for comparison with its melt may be unsettled too, which the ± of the changes in enthalpy and volume on melting don't cover.

Motion with no defects put in: the thermal factor B at 300 K, which is 8π² times an atom's variance along one direction, among those that kept to one site; and the moves from start to end of 40 ps at 1225 K; D is an upper limit where under two atoms went 6 Å
element  B (Å²)       atoms in B  atoms beyond 2 Å  beyond 6 Å  D (cm²/s)
F        2.90 ± 0.22  12          8 of 12           0           not resolved
Si       1.09 ± 0.06  48          24 of 48          0           at most 2.92e-6 ± 5.64e-7
Fe       1.17 ± 0.06  36          7 of 36           2           not resolved
Se       1.35 ± 0.06  144         52 of 144         0           at most 2.35e-6 ± 3.06e-7

In polymorph S4 the atoms' net moves are highly correlated with those of their copies in the next cell, for Si at 1225 K (0.81). So those D probably come from whole layers or chains sliding, and not from diffusion.

Configurations for which the potential warned that its answers are less reliable, which the errors here leave out
in                              share (%)
the heating                     7
the runs beside the melt        88
the runs at fixed temperatures  1

Wall time and hardware
Molecular dynamics (heating, beside the melt, fixed temperatures) in the learned potential, 240 to 720 atoms, 413688 configurations: 1238 s on one NVIDIA H100 shared with up to 1 other run


